# Self-consistent phonons for F1-1: Na4SrTe2F2

Its self-consistent runs, the preliminary ones and those for corrections included. Energies and band edges depend on the cutoff and k-points, and different programs and functionals share no zero. A gap that is reported also takes in k-points off these meshes
| Program | Functional | Cutoff (eV) | Cell | Å³/atom | k-points | Energy (eV) | Band edges on its mesh (eV) | Pressure (GPa) | Largest force (eV/Å) |
| --- | --- | --- | --- | --- | --- | --- | --- | --- | --- |
| Our DFT code | r2scan+rvv10 | 500 | Na8Sr2Te4F4 | 21.994 | 12 | −50248.32258 | 5.5099 8.5684 | 0.072 | 0.0153 |
| Our DFT code | r2scan+rvv10 | 500 | Na8Sr2Te4F4 | 22.035 | 12 | −50248.32307 | 5.5062 8.5389 | 0.007 | 0.0057 |
| Our DFT code | r2scan+rvv10 | 500 | Na8Sr2Te4F4 | 22.035 | 34 | −50248.32417 | 5.5059 8.5388 | 0.006 | 0.0056 |
| Our DFT code | r2scan+rvv10 | 500 | Na8Sr2Te4F4 | 22.035 | 16 | −50248.32433 | 5.4016 8.6724 | 0.006 | 0.0057 |
| Our DFT code | r2scan+rvv10 | 500 | Na32Sr8Te16F16 | 23.810 | 4 | −200983.01263 | 4.9888 7.5748 | −0.225 | 4.2629 |
| Our DFT code | r2scan+rvv10 | 500 | Na32Sr8Te16F16 | 23.810 | 4 | −200984.51065 | 5.2222 7.2732 | −0.917 | 1.9523 |
| Our DFT code | r2scan+rvv10 | 500 | Na32Sr8Te16F16 | 23.810 | 4 | −200983.60136 | 5.0147 7.5811 | −0.703 | 8.7258 |
| Our DFT code | r2scan+rvv10 | 500 | Na32Sr8Te16F16 | 23.810 | 4 | −200983.48062 | 4.9584 7.5522 | −0.283 | 3.4652 |
| Our DFT code | r2scan+rvv10 | 500 | Na32Sr8Te16F16 | 23.810 | 4 | −200983.73425 | 4.8037 7.6396 | −0.228 | 3.0522 |
| Our DFT code | r2scan+rvv10 | 500 | Na32Sr8Te16F16 | 23.810 | 4 | −200985.22197 | 4.8622 7.5067 | −0.638 | 2.1181 |
| Our DFT code | r2scan+rvv10 | 500 | Na32Sr8Te16F16 | 23.810 | 4 | −200985.61290 | 4.8026 7.5665 | −0.922 | 2.4171 |
| Our DFT code | r2scan+rvv10 | 500 | Na32Sr8Te16F16 | 23.810 | 4 | −200983.06752 | 5.0910 7.4773 | −0.355 | 3.5983 |
| Our DFT code | r2scan+rvv10 | 500 | Na32Sr8Te16F16 | 23.810 | 4 | −200983.91322 | 4.9976 7.4845 | −0.645 | 2.5872 |
| Our DFT code | r2scan+rvv10 | 500 | Na32Sr8Te16F16 | 23.810 | 4 | −200983.40133 | 4.9811 7.4850 | −0.357 | 2.9771 |
| Our DFT code | r2scan+rvv10 | 500 | Na32Sr8Te16F16 | 23.810 | 4 | −200983.60440 | 5.1459 7.5992 | −0.471 | 2.7963 |
| Our DFT code | r2scan+rvv10 | 500 | Na32Sr8Te16F16 | 23.810 | 4 | −200983.48001 | 5.4053 7.1510 | −0.335 | 3.6193 |
| Our DFT code | r2scan+rvv10 | 500 | Na32Sr8Te16F16 | 23.810 | 4 | −200982.77407 | 5.2298 7.5424 | −0.313 | 6.0118 |
| Our DFT code | r2scan+rvv10 | 500 | Na32Sr8Te16F16 | 23.810 | 4 | −200983.10505 | 5.1622 7.2210 | −0.290 | 3.0232 |
